# Powder patterns and thermal motion: Cs3K4Hg9Au2Cl27, polymorph S5

DFT here is VASP in r²SCAN+rVV10.

The nominal charges in Cs3K4Hg9Au2Cl27 are Cs +1, K +1, Hg +2, Au +1 and Cl -1.

Conventional cell of polymorph S5 at 300 K, from DFT's static cell and the learned potential's expansion by zero-point and thermal motion together
| Space group | a (Å) | b | c | α (°) | β | γ |
| --- | --- | --- | --- | --- | --- | --- |
| P1 | 9.305 | 9.513 | 15.863 | 101.3 | 97.7 | 94.0 |

Its highest X-ray peaks from 2θ = 3.1° to 70°, simulated for a wavelength of 1.5406 Å and lines 0.12° wide, each given by the reflection that adds the most at its top, and how far the learned potential's own cell would shift that
| h k l | d (Å) | 2θ (°) | Peak's height (highest = 100) | Shift in 2θ (°) |
| --- | --- | --- | --- | --- |
| 1 0 1 | 7.403 | 11.95 | 100 | 0.10 |
| 0 2 −3 | 3.862 | 23.01 | 31 | −0.09 |
| 2 0 2 | 3.701 | 24.02 | 39 | 0.21 |
| 2 1 −4 | 3.122 | 28.57 | 22 | −0.27 |
| 1 1 −5 | 3.067 | 29.09 | 24 | −0.19 |
| −1 3 1 | 2.885 | 30.97 | 22 | −0.03 |

Mean square displacements in S5 at 300 K, in the learned potential (Å²)
| Cl | K | Cs | Au | Hg |
| --- | --- | --- | --- | --- |
| 0.0463 | 0.0419 | 0.0417 | 0.0411 | 0.0384 |

Limits and warnings
Texture, absorption, anomalous scattering and diffuse scattering are left out.
Neutrons are strongly absorbed by natural Hg, and that absorption is left out.
In S5 48% of the rms force at 300 K isn't harmonic, so its values at that temperature and above are rough.
No separate long-range electric term is added to the phonons, so the splitting of longitudinal from transverse optical modes is missing at Γ and rough near it.
